# Phonons of K2HgO2 in DFT: K7Na7Tl7Ag7Hg8O18

Calculated with VASP (r²SCAN+rVV10) and phonopy.

## The displacements

| Run | Atom | Displacement (Å) | Energy above the undisplaced cell (meV) | Restoring force over displacement (eV/Å²) | Electronic steps |
| --- | --- | --- | --- | --- | --- |
| 1 | O 1 | 0.0160 0.0032 0.0116 | 2.68 | 9.382 | 11 |
| 2 | K 27 | 0.0160 0.0032 0.0116 | 1.33 | 3.003 | 10 |
| 3 | Hg 53 | 0.0160 0.0032 0.0116 | 3.90 | 16.007 | 9 |
| 4 | O 1 | −0.0160 −0.0032 −0.0116 | 2.42 | 9.194 | 10 |
| 5 | K 27 | −0.0160 −0.0032 −0.0116 | 1.26 | 2.997 | 9 |
| 6 | Hg 53 | −0.0160 −0.0032 −0.0116 | 3.90 | 16.053 | 10 |

## The run that the report quotes

```
DAV:   4    -0.107488361648E+04    0.16647E-02   -0.40336E-02  1288   0.691E-01    0.747E-01
DAV:   5    -0.107488161247E+04    0.20040E-02   -0.88389E-03  1248   0.283E-01    0.353E-01
DAV:   6    -0.107488178314E+04   -0.17067E-03   -0.13565E-03  1304   0.898E-02    0.315E-01
DAV:   7    -0.107488177923E+04    0.39089E-05   -0.30456E-04  1144   0.657E-02    0.454E-02
DAV:   8    -0.107488177491E+04    0.43199E-05   -0.14417E-04  1112   0.400E-02    0.366E-02
DAV:   9    -0.107488177231E+04    0.25992E-05   -0.13421E-05   768   0.143E-02    0.274E-02
DAV:  10    -0.107488177056E+04    0.17545E-05   -0.20393E-06   544   0.749E-03
   1 F= -.10748818E+04 E0= -.10748818E+04  d E =-.837560E-16
```

```
  FREE ENERGIE OF THE ION-ELECTRON SYSTEM (eV)
  ---------------------------------------------------
  free  energy   TOTEN  =     -1074.88177056 eV

  energy  without entropy=    -1074.88177056  energy(sigma->0) =    -1074.88177056
 POSITION                                       TOTAL-FORCE (eV/Angst)
 -----------------------------------------------------------------------------------
      9.63278      1.92655      4.98715        -0.023655     -0.004727     -0.238219
     15.41244      3.85311     -1.96604         0.003556      0.000305     -0.012790
     11.55933      3.85311     -1.96604         0.000480      0.000794     -0.007582
      7.70622      3.85311     -1.96604        -0.001382      0.000821     -0.007607
     13.48588      5.77966      4.98715        -0.001510     -0.000741     -0.011487
      9.63278      5.77967      4.98715         0.000084     -0.003793     -0.012570
      5.77967      5.77966      4.98715         0.000343     -0.001208     -0.010823
      1.92655      5.77967      4.98715        -0.001049      0.001062     -0.011140
      7.70622      7.70622     -1.96604        -0.000904      0.003723     -0.012954
     13.48589      9.63278      4.98715         0.000768      0.000593     -0.011204
      9.63278      9.63277      4.98715         0.000666     -0.000873     -0.007511
      5.77966      9.63277      4.98715        -0.001213     -0.001117     -0.007327
      1.92655      9.63277      4.98715        -0.004035     -0.000465     -0.012483
      7.70622      3.85311      1.96604         0.001096     -0.000853      0.013265
      3.85311      3.85311      1.96604         0.001199      0.000991      0.009602
      9.63277      5.77967      8.91924         0.000485      0.003218      0.008229
     15.41244      7.70622      1.96604        -0.000578      0.000916      0.009716
     11.55933      7.70622      1.96604         0.001292     -0.000906      0.009856
      7.70622      7.70622      1.96604        -0.000031     -0.002982      0.008533
      3.85311      7.70622      1.96604        -0.000623     -0.000786      0.009598
      9.63278      9.63277      8.91924        -0.000350      0.001143      0.013569
      5.77966      9.63277      8.91924         0.001355      0.000640      0.013291
      1.92656      9.63277      8.91924         0.003594     -0.000221      0.008200
      9.63278      1.92655     -4.98715        -0.026409     -0.005239     -0.205465
     15.41244      3.85311      1.96604        -0.002695      0.000362      0.009046
     11.55933      3.85311      1.96604        -0.000566     -0.000740      0.013614
      9.63277      1.92655      2.36566        -0.000427     -0.000001     -0.008081
      5.77966      1.92656      2.36567        -0.001162     -0.000022     -0.004056
      1.92655      1.92656      2.36567        -0.006810     -0.007100     -0.009147
     17.33899      5.77967      2.36567         0.004158     -0.003642     -0.004240
     13.48588      5.77967      2.36567         0.000448      0.000214     -0.003719
      9.63277      5.77967      2.36567        -0.000021      0.001070     -0.004152
      5.77966      5.77967      2.36567        -0.000343      0.000390     -0.003558
      1.92655      5.77967      2.36567         0.000116     -0.000855     -0.003658
      7.70622      7.70622      9.31886         0.000040     -0.001252     -0.004327
     13.48588      9.63278      2.36567        -0.000359     -0.000026     -0.003537
      9.63277      9.63278      2.36567        -0.006258      0.006756     -0.007877
      5.77966      9.63278      2.36567         0.003504      0.003038     -0.002965
     11.55933     11.55933      9.31886         0.001204      0.000073     -0.003926
      7.70622      3.85311      4.58753        -0.006299      0.006754     -0.001640
      3.85311      3.85311      4.58753        -0.000317     -0.000078      0.002686
      9.63278      5.77966     -2.36567         0.000080     -0.001004      0.002320
     15.41244      7.70622      4.58753        -0.000048     -0.000500      0.003117
     11.55933      7.70622      4.58753        -0.000299      0.000570      0.003087
      7.70622      7.70622      4.58753        -0.000155      0.001258      0.002512
      3.85311      7.70622      4.58753         0.000560      0.000308      0.003034
      0.00000      7.70622      4.58753         0.004123     -0.003421      0.002443
     15.41244     11.55933      4.58753        -0.007187     -0.007287     -0.002733
     11.55933     11.55933      4.58753        -0.000887     -0.000191      0.002485
      9.63278      1.92656     -2.36566        -0.000578     -0.000312     -0.001608
      5.77967      1.92655     -2.36567         0.001300     -0.000148      0.002757
     11.55933      3.85311      4.58753         0.003484      0.002973      0.003393
      9.61677      1.92335      6.94164         0.062273      0.012418      0.466016
     15.41244      3.85311     -0.00000         0.000060      0.000051      0.003952
     11.55933      3.85311      0.00000         0.000647      0.000443     -0.002022
      7.70622      3.85311     -0.00000        -0.000539      0.000539     -0.001776
      3.85311      3.85311     -0.00000         0.000082     -0.000782      0.002664
      9.63278      5.77967      6.95320        -0.000194      0.000123      0.005687
      5.77967      5.77966      6.95320         0.000923      0.000121      0.000806
     11.55933      7.70622      0.00000        -0.000844     -0.000080      0.001031
      7.70622      7.70622      0.00000        -0.000275     -0.000020      0.005913
     13.48588      9.63277      6.95320        -0.000075      0.000949      0.001602
      9.63278      9.63277      6.95320         0.000484     -0.000511     -0.002616
      5.77966      9.63277      6.95320        -0.000511     -0.000588     -0.002374
      1.92656      9.63277      6.95320         0.000183     -0.000147      0.005148
 -----------------------------------------------------------------------------------
    total drift:                                0.000186      0.000109      0.001939
```

## Frequencies at the wave vectors that the supercell holds, in THz

(0.231, 0.154, 0.308): 1.44 1.67 2.23 2.45 3.60 3.75 4.13 4.57 4.85 5.88 6.96 7.57 8.21 18.62 19.80

(−0.462, −0.308, 0.385): 1.47 1.71 1.72 3.65 3.85 4.29 4.39 4.90 5.23 6.15 6.76 7.80 8.33 18.35 18.74

(0.077, 0.385, −0.231): 1.57 1.58 1.72 3.56 3.65 3.95 4.22 5.14 5.20 5.42 7.26 7.33 9.17 18.54 18.70

Further known sources of error: the electrons' incomplete convergence; the cutoff or the Fourier grid.
